# Thermal conductivity of the lattice: MnSnN6O18, polymorph S5

The nominal charges in MnSnN6O18 are Mn +4, Sn +2, N +5 and O -2.

Thermal conductivity of the lattice of polymorph S5, from three-phonon and isotope scattering in the learned potential (phono3py, relaxation times, with the terms between branches)
| T (K) | Mean over directions (W/(m K)) | Share from coherence between branches |
| --- | --- | --- |
| 100 | 1.41 | 11% |
| 200 | 0.867 | 31% |
| 300 | 0.746 | 44% |
| 600 | 0.719 | 62% |
| 900 | 0.736 | 70% |

At 300 K, in W/(m K)
| Mean | Error bar | Along a | Along b | Along c | Mean with 30 nm grains |
| --- | --- | --- | --- | --- | --- |
| 0.75 | ±0.12 | 0.633 | 0.764 | 0.825 | 0.674 |

Sources of the error bar of S5, added in quadrature
| Source | Arithmetic | Change (W/(m K)) |
| --- | --- | --- |
| Mesh, carried on to an endless one | (0.746 − 0.699)/(∛(216/80) − 1) | 0.120 |
| Range of the constants | 0.712 − 0.699 | 0.013 |

Diffusivity κ/C and effusivity √(κC) of S5, from the mean conductivity and the harmonic heat capacity
| T (K) | κ (W/(m K)) | C (MJ/(m³ K)) | Diffusivity (mm²/s) | Effusivity (W √s/(m² K)) |
| --- | --- | --- | --- | --- |
| 100 | 1.41 | 1.12 | 1.26 | 1250 |
| 300 | 0.746 | 2.02 | 0.369 | 1230 |
| 600 | 0.719 | 2.71 | 0.266 | 1400 |

The modes of S5 at 300 K, with medians weighted by the heat carried as particles
| Median frequency (THz) | Speed (km/s) | Lifetime (ps) | Mean free path (nm) |
| --- | --- | --- | --- |
| 1.1 | 1.84 | 2.2 | 4.6 |

Anharmonicity of S5
| T (K) | Width ÷ frequency, capped at 100%, mean by heat capacity | Heat capacity in overdamped modes | Anharmonic share of the rms force |
| --- | --- | --- | --- |
| 100 | 2.4% | 0.0% | 24% |
| 300 | 5.9% | 0.0% | 38% |
| 600 | 9.4% | 0.0% | 52% |

Limits and warnings
The bar is the mean's alone, and covers the mesh and the range of the third-order constants, but those constants weren't tested against DFT for S5. It doesn't cover the harmonic supercell's size, four-phonon scattering, the shift of frequencies with temperature or defects, which may matter more.
With the force constants interpolated between the supercell's own wave vectors, S5 has imaginary modes down to 0.14i THz, which are left out of any sum that meets them. At q = (1/8, 0, 1/8) in the conventional cell's reciprocal axes, interpolation gives 0.14i THz, and a supercell that holds that wave vector gives 0.20 THz. So that mode is an artefact of the interpolation.
The potential has no spins, so magnetic order, its heat capacity and its coupling to the lattice are left out.
In S5 52% of the rms force at 600 K isn't harmonic, so its values at that temperature and above are rough.
For O in S5 46% of the rms force isn't harmonic at 300 K, so that element's motion is rough from there.
No separate long-range electric term is added to the phonons, so the splitting of longitudinal from transverse optical modes is missing at Γ and rough near it.
The values are for a perfect crystal, and assume that the phase survives at each temperature.

Wall time and hardware
The test of anharmonicity, the third-order constants and phono3py's three runs, in the learned potential, for S5 (26 atoms in the cell): 516 s on one H100 and 20 CPU cores, both shared with up to five other calculations.






Further known sources of error: the Lorentzian lines, which overstate the terms between branches.